# A pull to the peak of the stress for S1: HgXe2F6

Its self-consistent runs, the preliminary ones and those for corrections included. Energies and band edges depend on the cutoff and k-points, and different programs and functionals share no zero. A gap that is reported also takes in k-points off these meshes
| Program | Functional | Cutoff (eV) | Cell | Å³/atom | k-points | Energy (eV) | Band edges on its mesh (eV) | Pressure (GPa) | Largest force (eV/Å) |
| --- | --- | --- | --- | --- | --- | --- | --- | --- | --- |
| Our DFT code | r2scan+rvv10 | 500 | Hg6Xe12F36 | 18.033 | 12 | −176971.44848 | 3.2210 4.9216 | −0.000 | 0.0007 |
| Our DFT code | r2scan+rvv10 | 500 | Hg6Xe12F36 | 18.033 | 27 | −176971.44842 | 3.2298 4.9216 | −0.000 | 0.0007 |
| Our DFT code | r2scan+rvv10 | 500 | Hg6Xe12F36 | 18.111 | 15 | −176971.43316 | 3.1731 4.8698 | −0.186 | 0.0010 |
| Our DFT code | r2scan+rvv10 | 500 | Hg6Xe12F36 | 18.319 | 15 | −176971.42140 | 3.0528 4.8118 | −0.385 | 0.0010 |
| Our DFT code | r2scan+rvv10 | 500 | Hg6Xe12F36 | 18.262 | 15 | −176971.42616 | 3.1050 4.8978 | −0.299 | 0.0008 |
| Our DFT code | r2scan+rvv10 | 500 | Hg6Xe12F36 | 18.110 | 15 | −176971.42591 | 3.1769 4.8702 | −0.180 | 0.0007 |
| Our DFT code | r2scan+rvv10 | 500 | Hg6Xe12F36 | 18.086 | 15 | −176971.43331 | 3.1843 4.8630 | −0.169 | 0.0013 |
| Our DFT code | r2scan+rvv10 | 500 | Hg6Xe12F36 | 18.233 | 15 | −176971.21033 | 3.0951 4.7194 | −0.572 | 0.0006 |
| Our DFT code | r2scan+rvv10 | 500 | Hg6Xe12F36 | 18.340 | 15 | −176971.21232 | 3.0457 4.7290 | −0.642 | 0.0006 |
| Our DFT code | r2scan+rvv10 | 500 | Hg6Xe12F36 | 18.658 | 15 | −176970.56338 | 3.0129 4.6606 | −1.008 | 0.0008 |
| Our DFT code | r2scan+rvv10 | 500 | Hg6Xe12F36 | 18.886 | 15 | −176970.57105 | 2.9061 4.6658 | −1.115 | 0.0003 |
| Our DFT code | r2scan+rvv10 | 500 | Hg6Xe12F36 | 19.421 | 15 | −176970.66083 | 2.4267 3.7899 | 0.353 | 0.0028 |
| Our DFT code | r2scan+rvv10 | 500 | Hg6Xe12F36 | 20.098 | 15 | −176970.71930 | 2.0549 3.7117 | 0.001 | 0.0014 |
| Our DFT code | r2scan+rvv10 | 500 | Hg6Xe12F36 | 20.143 | 15 | −176970.71979 | 2.0398 3.7205 | −0.024 | 0.0044 |
| Our DFT code | r2scan+rvv10 | 500 | Hg6Xe12F36 | 20.127 | 15 | −176970.71979 | 2.0497 3.7299 | 0.001 | 0.0077 |
| Our DFT code | r2scan+rvv10 | 500 | Hg6Xe12F36 | 20.135 | 15 | −176970.71982 | 2.0445 3.7245 | −0.013 | 0.0052 |
| Our DFT code | r2scan+rvv10 | 500 | Hg6Xe12F36 | 18.615 | 15 | −176970.93397 | 2.9552 4.6926 | −0.918 | 0.0006 |
| Our DFT code | r2scan+rvv10 | 500 | Hg6Xe12F36 | 19.155 | 15 | −176970.75894 | 2.7212 4.0973 | 0.274 | 0.0027 |
| Our DFT code | r2scan+rvv10 | 500 | Hg6Xe12F36 | 19.713 | 15 | −176970.80548 | 2.4202 4.0198 | 0.033 | 0.0021 |
| Our DFT code | r2scan+rvv10 | 500 | Hg6Xe12F36 | 19.838 | 15 | −176970.80680 | 2.3634 4.0317 | −0.035 | 0.0011 |
| Our DFT code | r2scan+rvv10 | 500 | Hg6Xe12F36 | 19.810 | 15 | −176970.80674 | 2.3819 4.0486 | 0.011 | 0.0078 |
| Our DFT code | r2scan+rvv10 | 500 | Hg6Xe12F36 | 19.826 | 15 | −176970.80684 | 2.3710 4.0382 | −0.017 | 0.0032 |
| Our DFT code | r2scan+rvv10 | 500 | Hg6Xe12F36 | 18.751 | 15 | −176970.76176 | 2.9315 4.6804 | −1.026 | 0.0007 |
| Our DFT code | r2scan+rvv10 | 500 | Hg6Xe12F36 | 19.021 | 15 | −176970.36495 | 2.8775 4.6444 | −1.179 | 0.0013 |
| Our DFT code | r2scan+rvv10 | 500 | Hg6Xe12F36 | 19.051 | 15 | −176970.36518 | 2.8590 4.6287 | −1.200 | 0.0054 |
